# More states and competing phases in DFT: Sn4B6Pb5O18

DFT here is VASP in r²SCAN+rVV10.

SnB4O7, as DFT relaxed it:
Pmn21; a 10.835, b 4.437, c 4.224, α 90.0, β 90.0, γ 90.0
Sn 2a 0.500 0.825 0.604
B 4b 0.878 0.672 0.557
B 4b 0.249 0.823 0.027
O 2a 0.500 0.230 0.947
O 4b 0.780 0.870 0.382
O 4b 0.858 0.358 0.475
O 4b 0.862 0.725 0.888
Sn has 5 O at 2.31–2.65 Å; B has 4 O at 1.41–1.56 Å.

The relaxation of SnB4O7 on the coarser k-mesh, printed by the script:
step   energy/eV  volume/Å³  force/(eV/Å)  pressure/GPa  cycles
   1  -245.70456    204.471        0.1485        -0.462      14
   2  -245.71494    203.099        0.0169        -0.056      12

VASP's OSZICAR for SnB4O7, on the final 6×5×2 k-mesh:
       N       E                     dE             d eps       ncg     rms          rms(c)
DAV:   1    -0.245700959509E+03   -0.24570E+03   -0.47754E+00  9120   0.325E+01    0.171E+00
DAV:   2    -0.245700949562E+03    0.99467E-05   -0.27413E-01  9128   0.523E+00    0.966E-01
DAV:   3    -0.245712773255E+03   -0.11824E-01   -0.94657E-02  8968   0.452E+00    0.430E-01
DAV:   4    -0.245713011897E+03   -0.23864E-03   -0.13382E-02  9344   0.106E+00    0.375E-01
DAV:   5    -0.245713730735E+03   -0.71884E-03   -0.17473E-03  7968   0.239E-01    0.245E-01
DAV:   6    -0.245712449226E+03    0.12815E-02   -0.52017E-03  9408   0.163E+00    0.127E-01
DAV:   7    -0.245712491980E+03   -0.42755E-04   -0.79537E-04  8880   0.271E-01    0.101E-01
DAV:   8    -0.245712481998E+03    0.99823E-05   -0.66868E-05  7472   0.329E-01    0.308E-02
DAV:   9    -0.245712399620E+03    0.82378E-04   -0.13434E-04  7256   0.214E-01    0.395E-02
DAV:  10    -0.245712365913E+03    0.33708E-04   -0.13226E-05  4792   0.161E-01    0.772E-03
DAV:  11    -0.245712352621E+03    0.13292E-04   -0.20810E-05  4568   0.601E-02    0.418E-03
DAV:  12    -0.245712344626E+03    0.79955E-05   -0.78734E-06  3992   0.448E-02    0.468E-03
DAV:  13    -0.245712344605E+03    0.20667E-07   -0.25632E-06  3592   0.448E-02
   1 F= -.24571234E+03 E0= -.24571234E+03  d E =-.373994E-27

SnPb8, as DFT relaxed it:
I4/mmm; a 10.501, b 10.501, c 4.955, α 90.0, β 90.0, γ 90.0
Sn 2a 0.000 0.000 0.000
Pb 8h 0.664 0.336 0.000
Pb 8i 0.832 0.500 0.500
Sn has 12 neighbours at 3.47–3.49 Å; Pb has 12 neighbours at 3.44–3.56 Å.

The relaxation of SnPb8 on the coarser k-mesh, printed by the script:
step   energy/eV  volume/Å³  force/(eV/Å)  pressure/GPa  cycles
   1   -468.6083    279.505        0.0737        -1.012       9
   2  -468.62572    273.952        0.0726        -0.139      12
   3  -468.64743    273.684        0.0208        -0.097      13
   4  -468.64904    272.994        0.0086         0.054      11
   5  -468.64948    273.198        0.0055         0.015      11

VASP's OSZICAR for SnPb8, on the final 8×5×5 k-mesh:
       N       E                     dE             d eps       ncg     rms          rms(c)
DAV:   1    -0.468710898590E+03   -0.46871E+03   -0.17083E+00 13985   0.183E+01    0.702E-01
DAV:   2    -0.468716138667E+03   -0.52401E-02   -0.20772E-01 17966   0.537E+00    0.408E-01
DAV:   3    -0.468720934715E+03   -0.47960E-02   -0.26135E-02 16922   0.182E+00    0.216E-01
DAV:   4    -0.468722787516E+03   -0.18528E-02   -0.42777E-03 17050   0.688E-01    0.672E-02
DAV:   5    -0.468722825358E+03   -0.37842E-04   -0.91259E-04 15538   0.332E-01    0.194E-02
DAV:   6    -0.468722733004E+03    0.92353E-04   -0.13010E-04 14028   0.150E-01    0.975E-03
DAV:   7    -0.468722742669E+03   -0.96644E-05   -0.14240E-05 10422   0.659E-02    0.334E-03
DAV:   8    -0.468722748938E+03   -0.62696E-05   -0.17958E-06  6864   0.275E-02    0.130E-03
DAV:   9    -0.468722750944E+03   -0.20055E-05   -0.10952E-06  6575   0.242E-02
   1 F= -.46872275E+03 E0= -.46871517E+03  d E =-.151531E-01

Sn2Pb13, as DFT relaxed it:
P-1; a 7.689, b 7.962, c 8.587, α 67.5, β 68.7, γ 84.6
Sn 2i 0.871 0.532 0.196
Pb 2i 0.737 0.072 0.398
Pb 1a 0.000 0.000 0.000
Pb 2i 0.327 0.664 0.000
Pb 2i 0.066 0.728 0.402
Pb 2i 0.403 0.402 0.400
Pb 2i 0.534 0.862 0.200
Pb 2i 0.800 0.794 0.805
Sn has 12 neighbours at 3.36–3.55 Å; Pb has 12 neighbours at 3.36–3.59 Å.

The relaxation of Sn2Pb13 on the coarser k-mesh, printed by the script:
step   energy/eV  volume/Å³  force/(eV/Å)  pressure/GPa  cycles
   1  -770.18576    461.958        0.0826        -0.959       9
   2  -770.19987    452.754        0.1111        -0.125      10
   3  -770.23892    452.617        0.0912         0.206      11
   4  -770.25194    453.847        0.0207        -0.041      13
   5  -770.25277    453.554         0.072        -0.007      11
   6  -770.26728     453.81        0.0595         -0.08      12
   7  -770.29457    453.339        0.0811        -0.008      12
   8  -770.31151    452.525        0.1388          0.12      12
   9  -770.33879    451.459        0.2469         0.307      11
  10   -770.3351    450.199        0.3908          0.52      11
  11  -770.36223    450.902        0.3018         0.378      13
  12   -770.4573    450.902        0.3426         0.336      11
  13  -770.43845    459.975        0.3373        -0.551      15
  14  -770.60056    449.132        0.3188         0.447      12
  15  -770.73645    449.786        0.1765         0.262      10
  16  -770.82475    449.102        0.1423         0.339      10
  17  -770.85806    450.184        0.0855         0.237      10
  18  -770.85402    452.738        0.1083        -0.037      11
  19  -770.87017     453.51        0.0712        -0.179      11
  20  -770.87975    453.475        0.0796        -0.167      11
  21  -770.87788    451.137        0.0504         0.092      10
  22  -770.88614    451.336        0.0349         0.085      10
  23  -770.89035    452.186        0.0068        -0.051      13
  24  -770.89028    451.711        0.0066        -0.005      13

VASP's OSZICAR for Sn2Pb13, on the final 5×5×5 k-mesh:
       N       E                     dE             d eps       ncg     rms          rms(c)
DAV:   1    -0.770667853356E+03   -0.77067E+03   -0.28305E+00 25050   0.184E+01    0.908E-01
DAV:   2    -0.770675782680E+03   -0.79293E-02   -0.32239E-01 27420   0.529E+00    0.521E-01
DAV:   3    -0.770688169785E+03   -0.12387E-01   -0.81901E-02 32100   0.291E+00    0.301E-01
DAV:   4    -0.770691666838E+03   -0.34971E-02   -0.66706E-03 25690   0.112E+00    0.154E-01
DAV:   5    -0.770692395371E+03   -0.72853E-03   -0.35442E-03 31650   0.406E-01    0.270E-02
DAV:   6    -0.770692264636E+03    0.13074E-03   -0.40256E-04 27020   0.264E-01    0.657E-03
DAV:   7    -0.770692262110E+03    0.25261E-05   -0.28973E-05 18830   0.506E-02
   1 F= -.77069226E+03 E0= -.77067661E+03  d E =-.313010E-01

SnPb7, as DFT relaxed it:
Fm-3m; a 9.901, b 9.901, c 9.901, α 90.0, β 90.0, γ 90.0
Sn 4a 0.000 0.000 0.000
Pb 24d 0.000 0.250 0.750
Pb 4b 0.500 0.000 0.000
Sn has 12 neighbours at 3.50 Å; Pb has 12 neighbours at 3.50 Å.

The relaxation of SnPb7 on the coarser k-mesh, printed by the script:
step   energy/eV  volume/Å³  force/(eV/Å)  pressure/GPa  cycles
   1  -413.20035    247.596             0        -0.977      11
   2  -413.21489    242.677             0        -0.068      11

VASP's OSZICAR for SnPb7, on the final 6×6×6 k-mesh:
       N       E                     dE             d eps       ncg     rms          rms(c)
DAV:   1    -0.412989568913E+03   -0.41299E+03   -0.15203E+00  3336   0.180E+01    0.660E-01
DAV:   2    -0.412995384752E+03   -0.58158E-02   -0.18269E-01  4348   0.553E+00    0.387E-01
DAV:   3    -0.412999846885E+03   -0.44621E-02   -0.24166E-02  3888   0.190E+00    0.203E-01
DAV:   4    -0.413001477921E+03   -0.16310E-02   -0.33563E-03  4200   0.583E-01    0.766E-02
DAV:   5    -0.413001539894E+03   -0.61974E-04   -0.11042E-03  4328   0.231E-01    0.112E-02
DAV:   6    -0.413001510525E+03    0.29369E-04   -0.34105E-05  2796   0.605E-02    0.704E-03
DAV:   7    -0.413001505914E+03    0.46114E-05   -0.45895E-06  2160   0.274E-02    0.199E-03
DAV:   8    -0.413001507200E+03   -0.12860E-05   -0.10691E-06  1692   0.283E-02
   1 F= -.41300151E+03 E0= -.41297681E+03  d E =-.493960E-01

Further known sources of error: the mesh of k-points or wave vectors.
